# An interface by DFT for S1: Cs2SrRhCl7

Its self-consistent runs, the preliminary ones and those for corrections included. Energies and band edges depend on the cutoff and k-points, and different programs and functionals share no zero. A gap that is reported also takes in k-points off these meshes
| Program | Functional | Cutoff (eV) | Cell | Å³/atom | k-points | Energy (eV) | Band edges on its mesh (eV) | Pressure (GPa) | Largest force (eV/Å) |
| --- | --- | --- | --- | --- | --- | --- | --- | --- | --- |
| Our DFT code | r2scan | 500 | Cs4Sr2Rh2Cl14 | 29.487 | 9 | −57897.18036 | 3.5032 5.5566 | 0.737 | 0.0171 |
| Our DFT code | r2scan | 500 | Cs4Sr2Rh2Cl14 | 30.941 | 9 | −57897.25038 | 3.0354 5.1404 | 0.000 | 0.0009 |
| Our DFT code | r2scan | 500 | Cs4Sr2Rh2Cl14 | 30.941 | 24 | −57897.25044 | 3.0283 5.1680 | 0.000 | 0.0009 |
| Our DFT code | r2scan | 500 | Al1 | 16.241 | 29 | −540.40085 |  | −1.477 | 0.0000 |
| Our DFT code | r2scan | 500 | Al1 | 15.900 | 172 | −540.41241 |  | −0.013 | 0.0000 |
| Our DFT code | r2scan | 500 | Al1 | 15.911 | 364 | −540.41004 |  | −0.000 | 0.0000 |
| Our DFT code | r2scan | 500 | Cs4Cl14Rh2Sr2 | 67.756 | 4 | −57895.97005 | −1.4706 0.7981 | −0.039 | 0.0040 |
| Our DFT code | r2scan | 500 | Cs4Cl14Rh2Sr2 | 67.756 | 4 | −57895.97005 | −1.4707 0.7981 | −0.039 | 0.0040 |
| Our DFT code | r2scan | 500 | Cs4Sr2Rh2Cl14 | 30.941 | 8 | −57897.25002 | 3.0281 5.2603 | 0.001 | 0.0008 |
| Our DFT code | r2scan | 500 | Al6 | 31.751 | 28 | −3241.40168 |  | −0.643 | 0.0028 |
| Our DFT code | r2scan | 500 | Al6 | 31.751 | 66 | −3241.39615 |  | −0.659 | 0.1740 |
| Our DFT code | r2scan | 500 | Al1 | 15.911 | 3471 | −540.41073 |  | 0.032 | 0.0000 |
| Our DFT code | r2scan | 500 | Al6 | 30.955 | 92 | −3241.32072 |  | 0.398 | 0.0080 |
| Our DFT code | r2scan | 500 | Cs8Cl28Rh4Sr4Al78 | 34.885 | 5 | −157929.38683 |  | 0.248 | 0.0349 |
| Our DFT code | r2scan | 500 | Cs8Cl28Rh4Sr4Al78 | 34.885 | 13 | −157929.28243 |  | 0.254 | 0.0452 |
| Our DFT code | r2scan | 500 | Cs8Cl28Rh4Sr4 | 96.727 | 9 | −115791.94057 | −2.6013 −0.5036 | −0.028 | 0.0040 |
| Our DFT code | r2scan | 500 | Al78 | 54.564 | 13 | −42136.97726 |  | 0.249 | 0.0352 |
